# Searches of neighbouring compositions: Mg5Sn4O2F14

DFT here is VASP in r²SCAN+rVV10. “The potential” is a learned interatomic potential.

Sn3OF4, as DFT relaxed it:
Cc; a 7.133, b 12.339, c 7.185, α 90.0, β 114.4, γ 90.0
Sn 4a 0.585 0.086 0.215
Sn 4a 0.566 0.277 0.732
Sn 4a 0.557 0.419 0.157
O 4a 0.391 0.636 0.359
F 4a 0.531 0.266 0.261
F 4a 0.611 0.855 0.438
F 4a 0.735 0.939 0.119
F 4a 0.296 0.170 0.565
Sn has 4 O/F at 2.07–2.37 Å.

The relaxation of Sn3OF4 on the coarser k-mesh, printed by the script:
step   energy/eV  volume/Å³  force/(eV/Å)  pressure/GPa  cycles
   1  -214.73974    291.839         0.361         0.785      12
   2  -214.74408    286.039        0.3433         1.127      12
   3  -214.76291    288.451        0.0287        -0.073      14
   4  -214.76413    288.239        0.0231         -0.05      14
   5  -214.76465     288.02        0.0046         0.008      15

VASP's OSZICAR for Sn3OF4, on the final 4×4×4 k-mesh:
       N       E                     dE             d eps       ncg     rms          rms(c)
DAV:   1    -0.214798021937E+03   -0.21480E+03   -0.34013E+00  8144   0.367E+01    0.250E+00
DAV:   2    -0.214735479890E+03    0.62542E-01   -0.71691E-01  9264   0.169E+01    0.106E+00
DAV:   3    -0.214759113792E+03   -0.23634E-01   -0.20395E-01  9312   0.477E+00    0.936E-01
DAV:   4    -0.214762111715E+03   -0.29979E-02   -0.18987E-02  8760   0.280E+00    0.769E-01
DAV:   5    -0.214765805590E+03   -0.36939E-02   -0.28806E-02  7856   0.198E+00    0.228E-01
DAV:   6    -0.214765721770E+03    0.83820E-04   -0.38388E-03  8888   0.157E+00    0.690E-02
DAV:   7    -0.214765570663E+03    0.15111E-03   -0.74256E-04  8928   0.320E-01    0.395E-02
DAV:   8    -0.214765543623E+03    0.27040E-04   -0.51191E-05  6104   0.140E-01    0.263E-02
DAV:   9    -0.214765134517E+03    0.40911E-03   -0.25552E-04  5832   0.175E-01    0.672E-03
DAV:  10    -0.214765125984E+03    0.85325E-05   -0.19248E-05  4544   0.119E-01    0.332E-03
DAV:  11    -0.214765139977E+03   -0.13992E-04   -0.16971E-05  4160   0.586E-02    0.332E-03
DAV:  12    -0.214765139124E+03    0.85270E-06   -0.31327E-06  3480   0.577E-02
   1 F= -.21476514E+03 E0= -.21476514E+03  d E =-.103161E-14

MgSnF4, as DFT relaxed it:
P21/c; a 12.026, b 4.839, c 5.391, α 90.0, β 91.0, γ 90.0
Mg 4e 0.898 0.994 0.661
Sn 4e 0.344 0.489 0.307
F 4e 0.046 0.818 0.648
F 4e 0.433 0.823 0.129
F 4e 0.751 0.170 0.582
F 4e 0.838 0.689 0.451
Mg has 6 F at 1.95–2.02 Å; Sn has 3 F at 2.10–2.22 Å.

The relaxation of MgSnF4 on the coarser k-mesh, printed by the script:
step   energy/eV  volume/Å³  force/(eV/Å)  pressure/GPa  cycles
   1  -233.94144    316.105        0.3875         0.432      12
   2  -233.93581    309.824        0.3985          1.47      12
   3   -233.9678    313.671         0.036         0.059      12

VASP's OSZICAR for MgSnF4, on the final 5×4×2 k-mesh:
       N       E                     dE             d eps       ncg     rms          rms(c)
DAV:   1    -0.233924267950E+03   -0.23392E+03   -0.39983E+00  8136   0.272E+01    0.149E+00
DAV:   2    -0.233956416524E+03   -0.32149E-01   -0.60754E-01  8512   0.918E+00    0.107E+00
DAV:   3    -0.233970275932E+03   -0.13859E-01   -0.11077E-01  8616   0.341E+00    0.677E-01
DAV:   4    -0.233973661797E+03   -0.33859E-02   -0.22477E-02  8640   0.246E+00    0.316E-01
DAV:   5    -0.233972010588E+03    0.16512E-02   -0.91276E-03  8160   0.130E+00    0.131E-01
DAV:   6    -0.233972446646E+03   -0.43606E-03   -0.33745E-03  8632   0.499E-01    0.776E-02
DAV:   7    -0.233972266429E+03    0.18022E-03   -0.46538E-04  7552   0.233E-01    0.331E-02
DAV:   8    -0.233972019304E+03    0.24713E-03   -0.33323E-04  7320   0.235E-01    0.275E-02
DAV:   9    -0.233971960445E+03    0.58859E-04   -0.81361E-05  5056   0.117E-01    0.198E-02
DAV:  10    -0.233972005019E+03   -0.44575E-04   -0.95165E-05  6272   0.817E-02    0.679E-03
DAV:  11    -0.233972012590E+03   -0.75701E-05   -0.46057E-06  3456   0.358E-02    0.467E-03
DAV:  12    -0.233972020111E+03   -0.75215E-05   -0.28607E-06  3456   0.381E-02    0.117E-03
DAV:  13    -0.233972022641E+03   -0.25303E-05   -0.22428E-06  3456   0.246E-02
   1 F= -.23397202E+03 E0= -.23397202E+03  d E =-.246935E-11

MgSn4O2F6, as DFT relaxed it:
P21/c; a 7.831, b 7.671, c 10.369, α 90.0, β 130.2, γ 90.0
Mg 2b 0.500 0.000 0.000
Sn 4e 0.980 0.671 0.894
Sn 4e 0.538 0.069 0.698
O 4e 0.201 0.465 0.049
F 4e 0.549 0.652 0.373
F 4e 0.478 0.686 0.621
F 4e 0.824 0.500 0.689
Mg has 6 F at 1.96–1.98 Å; Sn has 3 O/F at 2.04–2.22 Å.

The relaxation of MgSn4O2F6 on the coarser k-mesh, printed by the script:
step   energy/eV  volume/Å³  force/(eV/Å)  pressure/GPa  cycles
   1  -322.20742    490.336        0.3738         0.589      13
   2  -322.22138    480.588        0.3738           0.9      12
   3  -322.26107    478.118        0.0912         0.105      13
   4  -322.26927    476.672        0.0524        -0.057      12
   5  -322.27056    474.131        0.0747         0.032      14
   6  -322.27357    475.434        0.0216         0.034      16

VASP's OSZICAR for MgSn4O2F6, on the final 3×3×3 k-mesh:
       N       E                     dE             d eps       ncg     rms          rms(c)
DAV:   1    -0.322120745330E+03   -0.32212E+03   -0.53227E+00  4624   0.270E+01    0.164E+00
DAV:   2    -0.322239626598E+03   -0.11888E+00   -0.12247E+00  5600   0.923E+00    0.142E+00
DAV:   3    -0.322257215188E+03   -0.17589E-01   -0.11104E-01  5760   0.295E+00    0.891E-01
DAV:   4    -0.322273216436E+03   -0.16001E-01   -0.46414E-02  5712   0.125E+00    0.402E-01
DAV:   5    -0.322274078715E+03   -0.86228E-03   -0.14138E-02  5672   0.133E+00    0.935E-02
DAV:   6    -0.322273976515E+03    0.10220E-03   -0.12668E-03  5184   0.450E-01    0.566E-02
DAV:   7    -0.322273865184E+03    0.11133E-03   -0.45292E-04  4480   0.263E-01    0.240E-02
DAV:   8    -0.322273688045E+03    0.17714E-03   -0.20146E-04  4120   0.111E-01    0.155E-02
DAV:   9    -0.322273622938E+03    0.65106E-04   -0.26332E-05  2536   0.816E-02    0.543E-03
DAV:  10    -0.322273630118E+03   -0.71801E-05   -0.10323E-05  2152   0.569E-02
   1 F= -.32227363E+03 E0= -.32227363E+03  d E =-.109395E-17

MgSn2OF4, as DFT relaxed it:
P1; a 6.503, b 6.524, c 6.624, α 73.3, β 70.9, γ 73.7
Mg 0.410 0.274 0.673
Mg 0.344 0.458 0.083
Sn 0.086 0.916 0.768
Sn 0.883 0.158 0.294
Sn 0.829 0.530 0.622
Sn 0.464 0.859 0.241
O 0.738 0.271 0.583
O 0.158 0.986 0.426
F 0.270 0.768 0.094
F 0.329 0.560 0.762
F 0.658 0.474 0.955
F 0.407 0.167 0.004
F 0.390 0.391 0.372
F 0.032 0.435 0.190
F 0.419 0.970 0.675
F 0.082 0.282 0.757
Mg has 6 O/F at 1.94–2.10 Å; Sn has 3 O/F at 2.05–2.36 Å.

The relaxation of MgSn2OF4 on the coarser k-mesh, printed by the script:
step   energy/eV  volume/Å³  force/(eV/Å)  pressure/GPa  cycles
   1  -182.23982     253.42        0.3922         0.473      13
   2  -182.24754    248.381         0.359          0.84      12
   3   -182.2622    247.863        0.0682         0.107      13
   4  -182.26236    249.813         0.077        -0.276      14
   5  -182.26552    248.856        0.0048        -0.059      13

VASP's OSZICAR for MgSn2OF4, on the final 4×4×4 k-mesh:
       N       E                     dE             d eps       ncg     rms          rms(c)
DAV:   1    -0.182216506447E+03   -0.18222E+03   -0.30707E+00 11664   0.277E+01    0.152E+00
DAV:   2    -0.182246020557E+03   -0.29514E-01   -0.36372E-01 12216   0.754E+00    0.105E+00
DAV:   3    -0.182264278232E+03   -0.18258E-01   -0.10773E-01 12384   0.390E+00    0.581E-01
DAV:   4    -0.182264832339E+03   -0.55411E-03   -0.10865E-02 12360   0.174E+00    0.430E-01
DAV:   5    -0.182265357201E+03   -0.52486E-03   -0.11823E-02 11808   0.899E-01    0.131E-01
DAV:   6    -0.182265730693E+03   -0.37349E-03   -0.17089E-03 11984   0.502E-01    0.537E-02
DAV:   7    -0.182265636025E+03    0.94668E-04   -0.49863E-04 11208   0.253E-01    0.259E-02
DAV:   8    -0.182265606949E+03    0.29076E-04   -0.32378E-05  6680   0.122E-01    0.135E-02
DAV:   9    -0.182265530100E+03    0.76849E-04   -0.10117E-04 10032   0.104E-01    0.121E-02
DAV:  10    -0.182265497292E+03    0.32807E-04   -0.54771E-06  4888   0.775E-02    0.606E-03
DAV:  11    -0.182265514352E+03   -0.17060E-04   -0.94055E-06  5144   0.504E-02    0.145E-03
DAV:  12    -0.182265517833E+03   -0.34807E-05   -0.25097E-06  4608   0.419E-02
   1 F= -.18226552E+03 E0= -.18226552E+03  d E =-.608044E-16

The lowest states of the two searches for Sn2OF2, in the potential:
group  atoms  Å³/atom  meV/atom
C2/m      10    18.36       0.0
C2/m      10    18.36       0.0
P-1       20    18.78       8.5
P-1       10    18.48      14.6
P-1       10    18.54      18.7
P1        30    18.58      18.9
P1        30    18.33      19.4
P2/c      20    18.23      20.5
P1        30    18.31      21.1
P1        30    18.44      22.4
P21       10    16.47      22.5
P-1       20    18.13      22.6

The lowest of them:
C2/m; a 9.252, b 7.987, c 5.008, α 90.0, β 97.2, γ 90.0
Sn 4g 0.000 0.704 0.000
Sn 4i 0.716 0.500 0.513
O 4i 0.893 0.500 0.803
F 8j 0.175 0.321 0.702
Sn has 3 or 4 O/F at 2.05–2.35 Å.

The lowest states of the two searches for MgSn4O2F6, in the potential:
group  atoms  Å³/atom  meV/atom
P21/c     26    18.86       0.0
P21/c     26    18.86       0.0
P-1       26    18.76       3.1
P1        52    18.63       5.9
P-1       26    18.46       6.0
P21       26    18.64       6.2
P-1       26    19.27       6.3
P-1       52    19.28       6.3
P1        26    18.59       7.3
P1        13    18.65       7.9
P1        13    18.23       8.3
P-1       13    18.55       8.8

The lowest of them:
P21/c; a 7.893, b 7.805, c 10.443, α 90.0, β 130.3, γ 90.0
Mg 2b 0.500 0.500 0.500
Sn 4e 0.979 0.165 0.392
Sn 4e 0.530 0.572 0.190
O 4e 0.198 0.965 0.549
F 4e 0.543 0.165 0.880
F 4e 0.476 0.174 0.126
F 4e 0.823 0.001 0.188
Mg has 6 F at 1.97–1.98 Å; Sn has 3 O/F at 2.03–2.13 Å.

The lowest states of the two searches for MgSn2OF4, in the potential:
group  atoms  Å³/atom  meV/atom
P1        16    15.84       0.0
C2/c      16    15.71       7.0
C2/c      16    15.71       7.0
C2/c      16    15.88       8.4
P1        16    15.43      14.3
P1        16    14.81      15.0
P1        16    15.09      15.8
P1        16    14.98      16.9
P1        16    15.58      21.5
Cc        16    16.39      21.9
P1        16    14.81      21.9
Pna21     32    14.99      24.4

The lowest of them:
P1; a 6.556, b 6.569, c 6.649, α 70.6, β 73.4, γ 73.8
Mg 0.722 0.591 0.330
Mg 0.543 0.655 0.916
Sn 0.083 0.908 0.234
Sn 0.840 0.114 0.703
Sn 0.474 0.172 0.376
Sn 0.134 0.541 0.762
O 0.727 0.265 0.418
O 0.016 0.843 0.572
F 0.235 0.725 0.904
F 0.440 0.673 0.235
F 0.532 0.343 0.047
F 0.832 0.598 0.996
F 0.614 0.605 0.631
F 0.568 0.964 0.802
F 0.026 0.584 0.325
F 0.716 0.919 0.251
Mg has 6 O/F at 1.93–2.12 Å; Sn has 3 O/F at 2.03–2.36 Å.

The lowest states of the two searches for Mg3Sn4O2F10, in the potential:
group  atoms  Å³/atom  meV/atom
P-1       19    15.63       0.0
P-1       19    15.63       0.0
Cm        19    15.84       6.1
P1        38    15.80      10.1
P1        19    15.61      10.7
P-1       19    16.13      10.8
P1        19    15.39      12.4
P1        19    15.86      13.3
P1        19    15.86      13.3
P1        19    15.06      20.7
P1        19    15.99      22.8
P1        38    15.72      24.6

The lowest of them:
P-1; a 4.890, b 5.444, c 11.893, α 102.1, β 93.7, γ 104.7
Mg 1h 0.500 0.500 0.500
Mg 2i 0.254 0.971 0.572
Sn 2i 0.397 0.195 0.936
Sn 2i 0.947 0.476 0.222
O 2i 0.626 0.450 0.091
F 2i 0.374 0.771 0.429
F 2i 0.141 0.219 0.480
F 2i 0.216 0.760 0.135
F 2i 0.372 0.703 0.636
F 2i 0.817 0.815 0.287
Mg has 6 F at 1.93–2.07 Å; Sn has 3 O/F at 2.06–2.24 Å.

The lowest states of the two searches for Mg4Sn2OF10, in the potential:
group  atoms  Å³/atom  meV/atom
P1        17    12.83       0.0
P1        17    12.83       0.0
P1        34    12.82       0.0
P1        34    12.82       0.0
P1        51    12.81       0.4
P1        51    12.82       0.5
P1        51    12.81       0.7
Cc        34    12.80       0.9
Cc        34    12.79       0.9
P1        34    12.94      20.9
P1        34    12.90      21.0
P1        34    12.92      21.5

The lowest of them:
P1; a 3.926, b 7.534, c 7.884, α 89.1, β 75.8, γ 74.9
Mg 0.931 0.708 0.468
Mg 0.118 0.287 0.531
Mg 0.572 0.124 0.784
Mg 0.471 0.873 0.216
Sn 0.711 0.365 0.135
Sn 0.101 0.683 0.872
O 0.679 0.625 0.056
F 0.374 0.363 0.937
F 0.763 0.894 0.652
F 0.297 0.095 0.357
F 0.948 0.533 0.663
F 0.142 0.463 0.331
F 0.975 0.841 0.247
F 0.069 0.160 0.758
F 0.450 0.715 0.431
F 0.605 0.276 0.571
F 0.569 0.990 0.995
Mg has 6 O/F at 1.88–2.12 Å; Sn has 2 or 3 O/F at 2.03–2.33 Å.

The lowest states of the two searches for Mg5Sn2OF12, in the potential:
group  atoms  Å³/atom  meV/atom
P1        40    12.55       0.0
P1        40    12.87       4.1
P1        40    12.78       4.1
P1        40    12.96       4.1
P1        20    12.84       6.4
P1        40    12.93       6.4
P1        20    13.52       6.5
P1        20    13.15       6.7
P1        20    13.53       8.4
P1        20    12.59       8.5
P1        20    13.26      12.0
P1        20    13.59      12.1

The lowest of them:
P1; a 5.131, b 8.764, c 11.708, α 73.5, β 84.0, γ 89.0
Mg 0.596 0.416 0.304
Mg 0.728 0.587 0.807
Mg 0.139 0.201 0.189
Mg 0.668 0.254 0.046
Mg 0.189 0.044 0.937
Mg 0.596 0.925 0.290
Mg 0.727 0.093 0.797
Mg 0.130 0.692 0.191
Mg 0.665 0.756 0.047
Mg 0.194 0.547 0.941
Sn 0.406 0.397 0.628
Sn 0.920 0.679 0.492
Sn 0.373 0.826 0.625
Sn 0.887 0.104 0.489
O 0.611 0.611 0.644
O 0.685 0.893 0.467
F 0.530 0.224 0.455
F 0.999 0.367 0.053
F 0.267 0.025 0.313
F 0.865 0.668 0.929
F 0.779 0.286 0.654
F 0.808 0.090 0.178
F 0.634 0.982 0.675
F 0.468 0.320 0.182
F 0.336 0.132 0.059
F 0.530 0.935 0.931
F 0.920 0.280 0.304
F 0.400 0.213 0.811
F 0.683 0.520 0.438
F 0.996 0.865 0.057
F 0.269 0.526 0.312
F 0.863 0.173 0.925
F 0.058 0.993 0.802
F 0.800 0.583 0.178
F 0.074 0.511 0.792
F 0.457 0.819 0.183
F 0.337 0.631 0.059
F 0.525 0.428 0.928
F 0.905 0.784 0.298
F 0.418 0.715 0.820
Mg has 5 or 6 O/F at 1.89–2.11 Å; Sn has 4 O/F at 2.12–2.49 Å.

The lowest states of the two searches for MgSnOF2, in the potential:
group  atoms  Å³/atom  meV/atom
P-1       20    13.74       0.0
P-1       20    13.74       0.0
Pc        40    13.81      11.1
P-1       30    13.93      13.0
Pc        40    13.68      13.8
P1        60    13.86      14.0
Pc        40    13.74      14.6
P1        30    13.66      14.7
P1        30    13.67      14.7
P-1       30    13.72      15.0
P-1       20    13.96      15.2
P1        30    13.65      15.6

The lowest of them:
P-1; a 5.916, b 6.817, c 6.856, α 92.0, β 90.3, γ 96.1
Mg 2i 0.349 0.607 0.866
Mg 2i 0.195 0.588 0.363
Sn 2i 0.748 0.984 0.876
Sn 2i 0.714 0.918 0.381
O 2i 0.384 0.911 0.849
O 2i 0.358 0.861 0.400
F 2i 0.846 0.339 0.908
F 2i 0.610 0.664 0.071
F 2i 0.883 0.441 0.352
F 2i 0.595 0.600 0.673
Mg has 5 or 6 O/F at 1.88–2.08 Å; Sn has 3 or 4 O/F at 2.11–2.43 Å.

The lowest states of the two searches for Sn3OF4, in the potential:
group  atoms  Å³/atom  meV/atom
Cc        16    18.24       0.0
Cc        16    18.23       0.0
P1        32    18.15       3.1
P1        16    17.85       4.2
Cc        16    18.07       5.1
Cc        16    18.07       5.1
P1        16    18.11       6.4
P1        16    18.10       6.4
P1        16    17.79       8.6
P1        32    18.26       9.1
P2/c      16    17.25      10.6
P-1       16    19.10      11.1

The lowest of them:
Cc; a 7.150, b 12.355, c 7.227, α 90.0, β 113.9, γ 90.0
Sn 4a 0.590 0.087 0.218
Sn 4a 0.566 0.275 0.734
Sn 4a 0.555 0.418 0.152
O 4a 0.393 0.637 0.358
F 4a 0.530 0.267 0.258
F 4a 0.603 0.856 0.438
F 4a 0.740 0.941 0.122
F 4a 0.296 0.172 0.565
Sn has 4 O/F at 2.05–2.38 Å.

The lowest states of the two searches for MgSnF4, in the potential:
group  atoms  Å³/atom  meV/atom
P21/c     24    13.17       0.0
Pc        24    13.22       2.3
P21/c     24    13.39       3.7
P21/c     24    13.47       9.0
P-1       36    13.32      11.3
P-1       24    13.16      14.2
P-1       24    13.16      14.2
P-1       12    13.08      14.4
Cmc21     12    13.68      16.7
P-1       12    14.12      18.4
Pnnm      24    13.82      20.3
Pm        24    13.55      22.6

The lowest of them:
P21/c; a 12.031, b 4.844, c 5.425, α 90.0, β 91.1, γ 90.0
Mg 4e 0.898 0.992 0.660
Sn 4e 0.344 0.494 0.308
F 4e 0.046 0.815 0.646
F 4e 0.433 0.821 0.126
F 4e 0.751 0.170 0.586
F 4e 0.837 0.693 0.445
Mg has 6 F at 1.94–2.03 Å; Sn has 3 F at 2.08–2.20 Å.
